# Inelastic neutron scattering: Mn5Co3F26, polymorph S61

The nominal charges in Mn5Co3F26 are Mn +4, Co +2 and F -1.

Inelastic neutron scattering of polymorph S61: peaks of a powder's coherent one-phonon spectrum at 20 K, from the learned potential's phonons, averaged over Q from 2 to 10 1/Å
A peak is a bin, 1.26 meV wide, that stands over three combined standard errors above the dip between it and any higher one. The search starts after the first bin that lies wholly above 0.1 THz, and at most the ten highest are listed.
| Energy (meV) | THz | S (fm² per meV and atom) | Standard error of S over ten batches of directions |
| --- | --- | --- | --- |
| 15.8 | 3.82 | 0.1260 | ±0.0022 |
| 23.4 | 5.65 | 0.0784 | ±0.0015 |
| 28.4 | 6.88 | 0.0633 | ±0.0009 |
| 31.0 | 7.49 | 0.0627 | ±0.0008 |
| 33.5 | 8.10 | 0.0524 | ±0.0007 |
| 38.6 | 9.32 | 0.0535 | ±0.0005 |
| 43.6 | 10.54 | 0.0416 | ±0.0005 |
| 46.1 | 11.16 | 0.0325 | ±0.0007 |
| 53.7 | 12.99 | 0.0179 | ±0.0005 |
| 66.4 | 16.05 | 0.0158 | ±0.0004 |

Limits and warnings
The bars cover the sampling alone. Incoherent scattering, absorption, scattering by several phonons and the modes' widths are left out, as is which Q and E an instrument can reach.
No separate long-range electric term is added to the phonons, so the splitting of longitudinal from transverse optical modes is missing at Γ and rough near it.
The potential has no spins, and magnetic scattering is left out.

Wall time and hardware
The phonons, the pair distributions and the neutron spectra together, in the learned potential, for S61 (34 atoms in the cell): 24 s on one H100 and 20 CPU cores, both shared with up to five other calculations.
